# Phonons of Al2WO6 in DFT: Al2ZnW3O13

Calculated with VASP (r²SCAN+rVV10) and phonopy.

## The displacements

| Run | Atom | Displacement (Å) | Energy above the undisplaced cell (meV) | Restoring force over displacement (eV/Å²) | Electronic steps |
| --- | --- | --- | --- | --- | --- |
| 1 | Al 1 | −0.0092 0.0000 −0.0177 | 4.34 | 21.986 | 13 |
| 2 | Al 1 | −0.0179 −0.0089 0.0000 | 3.07 | 15.370 | 13 |
| 3 | Al 1 | −0.0089 0.0179 0.0000 | 3.03 | 15.138 | 13 |
| 4 | Al 6 | −0.0092 0.0000 −0.0177 | 4.33 | 21.953 | 12 |
| 5 | Al 6 | −0.0179 −0.0089 0.0000 | 3.02 | 15.133 | 12 |
| 6 | Al 6 | −0.0089 0.0179 0.0000 | 3.07 | 15.384 | 13 |
| 7 | W 21 | −0.0092 0.0000 −0.0177 | 9.62 | 48.112 | 9 |
| 8 | W 21 | −0.0179 −0.0089 0.0000 | 7.65 | 38.289 | 12 |
| 9 | W 21 | −0.0089 0.0179 0.0000 | 7.11 | 35.521 | 9 |
| 10 | W 26 | −0.0092 0.0000 −0.0177 | 9.63 | 48.148 | 9 |
| 11 | W 26 | −0.0179 −0.0089 0.0000 | 7.06 | 35.267 | 9 |
| 12 | W 26 | −0.0089 0.0179 0.0000 | 7.69 | 38.454 | 12 |
| 13 | O 31 | −0.0092 0.0000 −0.0177 | 4.35 | 21.709 | 13 |
| 14 | O 31 | −0.0179 −0.0089 0.0000 | 4.76 | 23.950 | 13 |
| 15 | O 31 | −0.0089 0.0179 0.0000 | 2.02 | 9.998 | 13 |
| 16 | O 36 | −0.0092 0.0000 −0.0177 | 2.86 | 14.536 | 13 |
| 17 | O 36 | −0.0179 −0.0089 0.0000 | 4.75 | 23.629 | 9 |
| 18 | O 36 | −0.0089 0.0179 0.0000 | 2.00 | 10.070 | 13 |
| 19 | O 41 | −0.0092 0.0000 −0.0177 | 2.85 | 14.547 | 13 |
| 20 | O 41 | −0.0179 −0.0089 0.0000 | 1.99 | 9.985 | 13 |
| 21 | O 41 | −0.0089 0.0179 0.0000 | 4.77 | 23.681 | 12 |
| 22 | O 46 | −0.0092 0.0000 −0.0177 | 4.35 | 21.704 | 13 |
| 23 | O 46 | −0.0179 −0.0089 0.0000 | 2.01 | 10.052 | 12 |
| 24 | O 46 | −0.0089 0.0179 0.0000 | 4.75 | 23.972 | 13 |
| 25 | O 71 | −0.0092 0.0000 −0.0177 | 3.25 | 16.363 | 9 |
| 26 | O 71 | −0.0179 −0.0089 0.0000 | 5.75 | 29.655 | 12 |
| 27 | O 71 | −0.0089 0.0179 0.0000 | 2.23 | 10.860 | 9 |
| 28 | O 81 | −0.0092 0.0000 −0.0177 | 3.45 | 17.116 | 9 |
| 29 | O 81 | −0.0179 −0.0089 0.0000 | 2.21 | 10.866 | 13 |
| 30 | O 81 | −0.0089 0.0179 0.0000 | 5.91 | 28.617 | 13 |
| 31 | Al 1 | 0.0092 0.0000 0.0177 | 4.46 | 22.073 | 13 |
| 32 | Al 1 | 0.0179 0.0089 0.0000 | 3.07 | 15.370 | 12 |
| 33 | Al 1 | 0.0089 −0.0179 0.0000 | 3.02 | 15.138 | 13 |
| 34 | Al 6 | 0.0092 0.0000 0.0177 | 4.46 | 22.041 | 13 |
| 35 | Al 6 | 0.0179 0.0089 0.0000 | 3.02 | 15.132 | 13 |
| 36 | Al 6 | 0.0089 −0.0179 0.0000 | 3.07 | 15.384 | 9 |
| 37 | O 31 | 0.0092 0.0000 0.0177 | 4.59 | 22.967 | 9 |
| 38 | O 31 | 0.0179 0.0089 0.0000 | 4.76 | 23.647 | 12 |
| 39 | O 31 | 0.0089 −0.0179 0.0000 | 2.01 | 10.081 | 9 |
| 40 | O 36 | 0.0092 0.0000 0.0177 | 2.82 | 13.856 | 9 |
| 41 | O 36 | 0.0179 0.0089 0.0000 | 4.75 | 23.939 | 13 |
| 42 | O 36 | 0.0089 −0.0179 0.0000 | 2.02 | 9.989 | 9 |
| 43 | O 41 | 0.0092 0.0000 0.0177 | 2.83 | 13.865 | 9 |
| 44 | O 41 | 0.0179 0.0089 0.0000 | 2.02 | 10.063 | 13 |
| 45 | O 41 | 0.0089 −0.0179 0.0000 | 4.75 | 23.992 | 13 |
| 46 | O 46 | 0.0092 0.0000 0.0177 | 4.58 | 22.965 | 13 |
| 47 | O 46 | 0.0179 0.0089 0.0000 | 2.00 | 9.986 | 13 |
| 48 | O 46 | 0.0089 −0.0179 0.0000 | 4.77 | 23.661 | 12 |
| 49 | O 71 | 0.0092 0.0000 0.0177 | 3.45 | 17.131 | 12 |
| 50 | O 71 | 0.0179 0.0089 0.0000 | 5.90 | 28.599 | 13 |
| 51 | O 71 | 0.0089 −0.0179 0.0000 | 2.12 | 10.831 | 13 |
| 52 | O 81 | 0.0092 0.0000 0.0177 | 3.25 | 16.351 | 13 |
| 53 | O 81 | 0.0179 0.0089 0.0000 | 2.13 | 10.814 | 13 |
| 54 | O 81 | 0.0089 −0.0179 0.0000 | 5.75 | 29.669 | 13 |
| 55 | W 21 | 0.0092 0.0000 0.0177 | 9.62 | 48.112 | 13 |
| 56 | W 21 | 0.0179 0.0089 0.0000 | 7.65 | 38.292 | 13 |
| 57 | W 21 | 0.0089 −0.0179 0.0000 | 7.11 | 35.527 | 13 |
| 58 | W 26 | 0.0092 0.0000 0.0177 | 9.63 | 48.153 | 13 |
| 59 | W 26 | 0.0179 0.0089 0.0000 | 7.06 | 35.266 | 13 |
| 60 | W 26 | 0.0089 −0.0179 0.0000 | 7.69 | 38.465 | 9 |

## The run that the report quotes

```
DAV:   7    -0.127340427887E+04   -0.30005E-03   -0.13773E-03  8664   0.111E-01    0.297E-01
DAV:   8    -0.127340414106E+04    0.13781E-03   -0.17840E-04  8168   0.796E-02    0.625E-02
DAV:   9    -0.127340411479E+04    0.26267E-04   -0.91533E-05  8144   0.295E-02    0.178E-02
DAV:  10    -0.127340410112E+04    0.13665E-04   -0.40748E-06  4120   0.181E-02    0.467E-02
DAV:  11    -0.127340411420E+04   -0.13080E-04   -0.70809E-06  4488   0.538E-03    0.169E-02
DAV:  12    -0.127340411051E+04    0.36921E-05   -0.89168E-07  3752   0.711E-03    0.696E-03
DAV:  13    -0.127340411214E+04   -0.16262E-05   -0.19629E-07  3736   0.201E-03
   1 F= -.12734041E+04 E0= -.12734041E+04  d E =-.392760E-61
```

```
  FREE ENERGIE OF THE ION-ELECTRON SYSTEM (eV)
  ---------------------------------------------------
  free  energy   TOTEN  =     -1273.40411214 eV

  energy  without entropy=    -1273.40411214  energy(sigma->0) =    -1273.40411214
 POSITION                                       TOTAL-FORCE (eV/Angst)
 -----------------------------------------------------------------------------------
    -12.07536     -3.12634     -5.72720        -0.009422      0.008519     -0.028688
    -12.07536      5.82269     -5.72720        -0.002876     -0.003375     -0.005402
     -7.60085      5.82269     -5.72720         0.009495     -0.000675     -0.006712
    -12.07536      1.34817     -5.72720        -0.031407     -0.037515     -0.047940
     -7.60085      1.34817     -5.72720         0.003511      0.004128     -0.001599
    -10.29720     -1.34817     -5.72720        -0.014847      0.005518     -0.028736
     -5.82269     -1.34817     -5.72720         0.003456      0.002219     -0.004497
    -14.77171      3.12634     -5.72720         0.003532     -0.007625     -0.010170
    -10.29720      3.12634     -5.72720        -0.005315     -0.003781     -0.007362
     -5.82269      3.12634     -5.72720         0.039009      0.030188     -0.024167
     -3.58543      3.58543     -1.43089        -0.017222      0.000780     -0.000294
     -8.05994     -0.88908     -1.43089        -0.034155      0.054461      0.098950
     -3.58543     -0.88908     -1.43089        -0.004874     -0.000361      0.003543
    -12.53445      3.58543     -1.43089        -0.001783      0.003439      0.003504
     -8.05994      3.58543     -1.43089         0.004901     -0.003771      0.005874
     -9.83811     -3.58543     -1.43089         0.003770     -0.012751      0.001948
     -9.83811      5.36359     -1.43089         0.002916     -0.000591      0.004519
     -5.36359      5.36359     -1.43089        -0.004575      0.003361     -0.002833
     -9.83811      0.88908     -1.43089         0.111009     -0.088106      0.162549
     -5.36359      0.88908     -1.43089        -0.006335      0.002869      0.006678
    -12.53445     -0.88908     -7.16174         0.128100     -0.109244      0.189462
     -8.05994     -0.88908     -7.16174        -0.004551      0.001796     -0.002496
     -8.05994      8.05994     -7.16174         0.002931     -0.002266      0.004915
    -12.53445      3.58543     -7.16174         0.003798     -0.014403      0.002387
     -8.05994      3.58543     -7.16174        -0.006402      0.001333      0.006881
    -14.31262      5.36359     -7.16174        -0.001497      0.005426      0.004454
     -9.83811      5.36359     -7.16174        -0.004474      0.001596      0.004502
    -14.31262      0.88908     -7.16174        -0.036983      0.058252      0.101725
     -9.83811      0.88908     -7.16174        -0.016876      0.002706      0.000736
     -5.36359      0.88908     -7.16174         0.005254     -0.001994      0.006756
     -3.12634      1.34817     -2.86543        -0.005810     -0.004102     -0.006660
    -12.07536      5.82269     -2.86543         0.003064     -0.007830     -0.009411
     -7.60085      5.82269     -2.86543         0.002991      0.001852     -0.003857
    -12.07536      1.34817     -2.86543        -0.015287      0.005072     -0.028031
     -7.60085      1.34817     -2.86543         0.038342      0.029742     -0.023468
    -10.29720     -1.34817     -2.86543        -0.030657     -0.036967     -0.047071
     -5.82269     -1.34817     -2.86543         0.010096     -0.000278     -0.006065
     -5.82269      7.60085     -2.86543        -0.002097     -0.003025     -0.004770
    -10.29720      3.12634     -2.86543        -0.008718      0.008907     -0.028105
     -5.82269      3.12634     -2.86543         0.004279      0.004608     -0.000819
     -7.58396     -3.10945      0.00000        -0.000442      0.007281      0.026935
     -7.58396      5.83957      0.00000        -0.008681     -0.006762      0.000849
     -3.10945      5.83957      0.00000        -0.022861     -0.009478      0.026318
     -7.58396      1.36506      0.00000         0.053056      0.029085      0.048558
     -3.10945      1.36506      0.00000        -0.026480     -0.025563      0.001845
     -5.83957     -1.36506      0.00000        -0.007666      0.005567      0.026470
     -5.83957      7.58396      0.00000         0.006696      0.008005      0.000755
    -10.31409      3.10945      0.00000         0.015131      0.021978      0.026766
     -5.83957      3.10945      0.00000        -0.011377     -0.011118      0.001809
    -10.31409     -1.36506      0.00000         0.069638      0.044273      0.050085
    -12.55134     -0.87219     -4.29631        -0.004191     -0.000032     -0.028475
     -8.07683     -0.87219     -4.29631         0.010992     -0.012372     -0.016606
     -8.07683      8.07683     -4.29631         0.012994     -0.010779     -0.001929
    -12.55134      3.60232     -4.29631         0.001620     -0.008339     -0.007005
     -8.07683      3.60232     -4.29631         0.011519     -0.005654     -0.004334
     -9.82122     -3.60232     -4.29631        -0.012403      0.007445     -0.006977
     -9.82122      5.34671     -4.29631        -0.001150      0.005036     -0.001882
     -5.34671      5.34671     -4.29631        -0.003085      0.003320     -0.016681
     -9.82122      0.87219     -4.29631        -0.018260      0.015645     -0.028279
     -5.34671      0.87219     -4.29631        -0.002554      0.010075     -0.004298
    -13.42354      0.00000     -5.70758        -0.032999      0.019372      0.176451
     -8.94902     -0.00000     -5.70758         0.008400      0.001766      0.010939
     -4.47451      0.00000     -5.70758        -0.006874     -0.006367     -0.005974
    -13.42354      4.47451     -5.70758         0.004940      0.006659      0.000385
     -8.94902      4.47451     -5.70758        -0.005835     -0.001665     -0.005636
     -2.23726      2.23726     -1.41127         0.036929      0.044092      0.020975
     -6.71177     -2.23726     -1.41127        -0.042413      0.034014     -0.019139
     -6.71177      6.71177     -1.41127         0.004038     -0.002117     -0.000332
    -11.18628      2.23726     -1.41127         0.078690     -0.086297     -0.001222
     -6.71177      2.23726     -1.41127         0.002823      0.009661     -0.038148
    -11.18628     -2.23726     -7.18136         0.079315     -0.087176      0.006948
    -11.18628      6.71177     -7.18136         0.004056     -0.002110      0.007531
    -15.66079      2.23726     -7.18136        -0.042641      0.034228     -0.011526
    -11.18628      2.23726     -7.18136         0.037199      0.044416      0.029219
     -6.71177      2.23726     -7.18136         0.003034      0.009688     -0.029955
     -4.47451      4.47451     -2.88504         0.008419      0.001807      0.018766
     -8.94902      0.00000     -2.88504        -0.032165      0.019301      0.180289
     -4.47451      0.00000     -2.88504        -0.005740     -0.001508      0.002113
    -13.42354      4.47451     -2.88504         0.004995      0.006704      0.008149
     -8.94902      4.47451     -2.88504        -0.006765     -0.006340      0.001854
    -13.41430     -0.00000     -8.57489        -0.337239     -0.017583     -0.909271
     -4.47451      0.00000      0.00000         0.037400      0.009780     -0.012108
     -0.00000      0.00000      0.00000        -0.013943     -0.002988     -0.017687
     -8.94902      4.47451      0.00000        -0.013877     -0.002996     -0.017890
     -4.47451      4.47451      0.00000         0.037308      0.009952     -0.012082
    -11.18628     -2.23726     -4.29631         0.040526      0.007424      0.079884
     -6.71177     -2.23726     -4.29631        -0.013291      0.009152      0.018770
     -6.71177      6.71177     -4.29631        -0.013457      0.009302      0.018990
    -11.18628      2.23726     -4.29631         0.040525      0.007785      0.080160
     -6.71177      2.23726     -4.29631        -0.038142     -0.033682      0.045393
 -----------------------------------------------------------------------------------
    total drift:                               -0.000011      0.000079     -0.000005
```

## Frequencies at the wave vectors that the supercell holds, in THz

(0.200, −0.400, −0.200): 3.35 3.61 3.91 4.22 4.59 5.16 6.59 7.44 7.47 7.65 8.05 8.38 8.73 9.18 9.86 10.14 10.42 10.63 10.71 11.06 11.21 11.50 11.74 11.89 12.03 12.60 12.88 13.40 13.52 13.57 14.12 14.46 14.74 15.17 15.50 15.64 16.32 16.62 17.02 17.38 17.50 17.69 18.77 19.67 20.52 20.98 21.18 21.58 22.38 23.12 24.85 25.49 26.83 27.20

(0.400, 0.200, −0.400): 3.39 3.65 3.99 4.17 5.05 5.43 6.34 7.29 7.56 7.59 8.25 8.44 8.84 9.11 9.77 9.94 10.14 10.28 10.80 10.99 11.16 11.36 11.49 11.89 12.29 12.55 13.06 13.29 13.47 13.75 14.14 14.40 15.01 15.25 15.50 15.75 16.49 16.77 16.99 17.31 17.44 17.69 18.76 19.68 20.37 20.75 21.28 21.69 22.49 22.99 24.92 25.44 26.79 27.18

Further known sources of error: the phonons' missing dipole–dipole term.
